# Carrier masses: Rb3Li2Tl2Ag2Sb9O27, polymorph S3

The nominal charges in Rb3Li2Tl2Ag2Sb9O27 are Rb +1, Li +1, Tl +1, Ag +1, Sb +5 and O -2.

Band edges (VASP, r²SCAN without spin–orbit coupling; interpolated by BoltzTraP2)
| State | Share that it stands for at 300 K | k-points | Valence top (eV) | Conduction bottom (eV) | Gap (eV) | Fit's miss at held-out points (meV) |
| --- | --- | --- | --- | --- | --- | --- |
| S3 | 1.00 | 76 | 3.298 | 5.381 | 2.083 | 1.5 |

Effective masses at 300 K and a net doping of 10¹⁷ per cm³, in mₑ (BoltzTraP2; the conductivity mass is the harmonic mean of three perpendicular axes; k and [u v w], a lattice direction within 8°, refer to the cell that was run, which may be oblique and unlike the conventional one, and directions in round brackets are Cartesian in its frame; ± is the largest change with a tenth of the k-points left out)
| State | Carriers | Edge's character in the run that relaxed the cell | Edge at k | Valleys there, with spin | Band's width (eV) | Conductivity mass | Lightest | Heaviest | Density-of-states mass |
| --- | --- | --- | --- | --- | --- | --- | --- | --- | --- |
| S3 | holes | O p 45%, Tl s 33%, Ag d 18% | (0.5, 0.5, 0.5) | 2 | 0.22 | 6.16 ± 0.03 | 3.8 along (−0.63, 0.75, −0.21) | 12 along (0.54, 0.61, 0.58) | 7.8 |
| S3 | electrons | O p 33%, Sb s 32%, O s 14% | (0, 0, 0) | 2 | 0.90 | 0.888 ± 0.022 | 0.49 along [0 1 0] | 9.9 along (0.79, 0.36, −0.50) | 1.8 |

The undoped crystal, with the gap for atoms at rest widened by 1.77 eV, as the dielectric-dependent hybrid of r²SCAN widens it
| State | T (K) | Gap (eV) | N_c (per cm³) | N_v (per cm³) | Carriers of each kind (per cm³) |
| --- | --- | --- | --- | --- | --- |
| S3 | 300 | 3.85 | 6.0×10¹⁹ | 5.5×10²⁰ | 7.8×10⁻¹³ |
| S3 | 600 | 3.85 | 1.5×10²⁰ | 1.1×10²¹ | 26000 |
| S3 | 900 | 3.85 | 2.4×10²⁰ | 1.5×10²¹ | 9.7×10⁹ |

The doped crystal at 300 K with one time between collisions (none for a conductivity mass over 3, and no Hall factor across an axis with such a mass)
| State | Carriers | Hall factor at 10¹⁷, for a field along the lightest, middle and heaviest axes |
| --- | --- | --- |
| S3 | electrons | none, none, 1.01 |

No mobility from the Boltzmann equation
For holes: The holes' conductivity mass is over 3 electron masses, so they would go only about an atomic spacing between collisions, and band transport doesn't describe them.
For electrons: It would need the static permittivity and the elastic constants of this cell from DFT.

Wall time and hardware
VASP, r²SCAN, the density and the bands at 76 k-points, with their fit; 45 atoms; 20489 s on 16 CPUs (AMD EPYC)
BoltzTraP2, four fits of the bands with their transport sums; 45 atoms; 9 s on 4 CPUs (AMD EPYC)
BoltzTraP2, one fit with the sums for the Hall factor; 45 atoms; 10 s on 16 CPUs (Intel Xeon @ 2.80GHz)
